# Searches of neighbouring compositions: TiXeO3

DFT here is VASP in r²SCAN+rVV10. “The potential” is a learned interatomic potential.

XeO3, as DFT relaxed it:
P1; a 4.251, b 8.557, c 12.478, α 100.5, β 92.9, γ 104.0
Xe 0.867 0.384 0.576
Xe 0.337 0.240 0.846
Xe 0.123 0.909 0.531
Xe 0.593 0.766 0.801
O 0.012 0.593 0.000
O 0.869 0.782 0.227
O 0.449 0.557 0.377
O 0.271 0.601 0.047
O 0.050 0.003 0.065
O 0.154 0.183 0.322
O 0.306 0.966 0.055
O 0.645 0.840 0.252
O 0.189 0.549 0.330
O 0.815 0.309 0.124
O 0.593 0.369 0.150
O 0.411 0.147 0.312
O–O contacts of 1.21 Å.

The relaxation of XeO3 on the coarser k-mesh, printed by the script:
step   energy/eV  volume/Å³  force/(eV/Å)  pressure/GPa  cycles
   1   -163.4691     446.77         0.153        -0.057      19
   2  -163.47633     437.89         0.163         0.021      11
   3  -163.48291    428.667        0.0321        -0.002      12
   4  -163.48543    429.422        0.0437        -0.051      12
   5  -163.48648    430.511        0.0504         -0.07      12
   6  -163.48772    430.794         0.072        -0.079      11
   7  -163.48847    431.509         0.042        -0.075      11
   8  -163.48906     430.84        0.0171        -0.056      10

VASP's OSZICAR for XeO3, on the final 6×3×2 k-mesh:
       N       E                     dE             d eps       ncg     rms          rms(c)
DAV:   1     0.982583288091E+03    0.98258E+03   -0.48831E+04  5920   0.141E+03
DAV:   2    -0.380886346870E+02   -0.10207E+04   -0.96749E+03  9920   0.607E+02
DAV:   3    -0.188495344720E+03   -0.15041E+03   -0.14389E+03  8368   0.192E+02
DAV:   4    -0.195389273483E+03   -0.68939E+01   -0.68679E+01  9304   0.668E+01
DAV:   5    -0.195536263585E+03   -0.14699E+00   -0.14663E+00  8784   0.700E+00
DAV:   6    -0.195547318376E+03   -0.11055E-01   -0.11044E-01  9264   0.216E+00    0.149E+01
DAV:   7    -0.162975423508E+03    0.32572E+02   -0.71815E+00  8736   0.215E+01    0.101E+01
DAV:   8    -0.163465011566E+03   -0.48959E+00   -0.28379E+00  8816   0.104E+01    0.430E+00
DAV:   9    -0.163412187943E+03    0.52824E-01   -0.40015E-01  9336   0.397E+00    0.251E+00
DAV:  10    -0.163482935783E+03   -0.70748E-01   -0.20263E-01  8360   0.306E+00    0.822E-01
DAV:  11    -0.163492101088E+03   -0.91653E-02   -0.19284E-02  8848   0.776E-01    0.445E-01
DAV:  12    -0.163490301954E+03    0.17991E-02   -0.54519E-03  9144   0.505E-01    0.204E-01
DAV:  13    -0.163490621070E+03   -0.31912E-03   -0.12884E-03  9136   0.236E-01    0.600E-02
DAV:  14    -0.163490590325E+03    0.30745E-04   -0.33793E-04  9464   0.115E-01    0.294E-02
DAV:  15    -0.163490491859E+03    0.98466E-04   -0.18657E-04  9280   0.868E-02    0.200E-02
DAV:  16    -0.163490429063E+03    0.62796E-04   -0.75689E-05  8072   0.499E-02    0.165E-02
DAV:  17    -0.163490414683E+03    0.14380E-04   -0.39996E-05  8656   0.412E-02    0.139E-02
DAV:  18    -0.163490414983E+03   -0.30035E-06   -0.13776E-05  6200   0.270E-02
   1 F= -.16349041E+03 E0= -.16349041E+03  d E =-.588482E-20  mag=    12.0000

XeO, as DFT relaxed it:
P1; a 4.367, b 10.185, c 20.397, α 84.0, β 89.9, γ 90.0
Xe 0.045 0.729 0.021
Xe 0.537 0.398 0.125
Xe 0.531 0.811 0.196
Xe 0.030 0.479 0.298
Xe 0.020 0.840 0.376
Xe 0.522 0.175 0.409
Xe 0.526 0.536 0.487
Xe 0.029 0.205 0.590
Xe 0.026 0.618 0.660
Xe 0.530 0.289 0.764
Xe 0.537 0.672 0.841
Xe 0.029 0.345 0.944
O 0.219 0.082 0.085
O 0.885 0.129 0.249
O 0.952 0.081 0.101
O 0.159 0.131 0.241
O 0.647 0.883 0.542
O 0.441 0.925 0.682
O 0.372 0.886 0.535
O 0.700 0.940 0.701
O 0.137 0.981 0.808
O 0.413 0.028 0.941
O 0.914 0.995 0.842
O 0.637 0.030 0.975
O–O contacts of 1.21 Å.

The relaxation of XeO on the coarser k-mesh, printed by the script:
step   energy/eV  volume/Å³  force/(eV/Å)  pressure/GPa  cycles
   1  -350.72662    932.863        0.1807        -0.047      18
   2  -350.73553    914.325        0.1867         0.028      11
   3  -350.74935    900.744        0.0286         0.014      12
   4  -350.75296    903.579        0.0699        -0.019      11
   5  -350.75503    908.357        0.0656        -0.036      11
   6  -350.75769    909.541        0.0576        -0.034      11
   7   -350.7621    908.198        0.1759        -0.032      13
   8    -350.765    905.269        0.1578        -0.022      12
   9  -350.76743     903.47        0.0829             0      11
  10  -350.76937    904.427        0.0878        -0.023      11
  11  -350.77049    904.361        0.3077        -0.052      11
  12  -350.77185    904.881        0.0789        -0.034      12
  13  -350.77334    904.056        0.1106        -0.029      11
  14  -350.77516    903.721        0.0775        -0.025      10
  15  -350.77494    903.971        0.4109        -0.103      13
  16  -350.77743    904.009        0.0982        -0.007      11
  17  -350.77866    903.666        0.2091        -0.068      11
  18  -350.77961    904.245        0.1256        -0.033      11
  19   -350.7806    903.123        0.0796        -0.018      11
  20  -350.78216    901.188        0.2083        -0.036      11
  21  -350.78276    901.539        0.2389        -0.048      11
  22  -350.78311    901.916        0.1832         0.011      11
  23  -350.78417    902.188        0.0887         -0.02      11
  24  -350.78467    902.146        0.1199        -0.037      12
  25  -350.78513    901.548         0.115        -0.017      11
  26  -350.78558    902.101        0.0838        -0.034      11
  27  -350.78594    902.413        0.0287        -0.022      11

VASP's OSZICAR for XeO, on the final 5×3×1 k-mesh:
       N       E                     dE             d eps       ncg     rms          rms(c)
DAV:   1     0.128972015413E+04    0.12897E+04   -0.72366E+04  3712   0.138E+03
DAV:   2    -0.149345282544E+03   -0.14391E+04   -0.13681E+04  6192   0.527E+02
DAV:   3    -0.383150406456E+03   -0.23381E+03   -0.22643E+03  5008   0.169E+02
DAV:   4    -0.395713966237E+03   -0.12564E+02   -0.12514E+02  5792   0.703E+01
DAV:   5    -0.395965362822E+03   -0.25140E+00   -0.25090E+00  5712   0.800E+00
DAV:   6    -0.395982314650E+03   -0.16952E-01   -0.16937E-01  5944   0.185E+00    0.150E+01
DAV:   7    -0.350308012191E+03    0.45674E+02   -0.95132E+00  4752   0.164E+01    0.102E+01
DAV:   8    -0.350782236890E+03   -0.47422E+00   -0.30652E+00  5456   0.749E+00    0.430E+00
DAV:   9    -0.350738135601E+03    0.44101E-01   -0.41914E-01  5680   0.283E+00    0.254E+00
DAV:  10    -0.350802159345E+03   -0.64024E-01   -0.20503E-01  5312   0.222E+00    0.841E-01
DAV:  11    -0.350812116652E+03   -0.99573E-02   -0.24151E-02  5352   0.604E-01    0.462E-01
DAV:  12    -0.350810300760E+03    0.18159E-02   -0.63639E-03  5832   0.390E-01    0.202E-01
DAV:  13    -0.350810696355E+03   -0.39559E-03   -0.11324E-03  5208   0.151E-01    0.739E-02
DAV:  14    -0.350810691391E+03    0.49631E-05   -0.41495E-04  5768   0.963E-02    0.266E-02
DAV:  15    -0.350810675195E+03    0.16196E-04   -0.85518E-05  5104   0.433E-02    0.134E-02
DAV:  16    -0.350810667390E+03    0.78056E-05   -0.30744E-05  4336   0.232E-02    0.784E-03
DAV:  17    -0.350810661959E+03    0.54306E-05   -0.14406E-05  3472   0.197E-02
   1 F= -.35081066E+03 E0= -.35081066E+03  d E =-.766090E-14  mag=    12.0000

TiO3, as DFT relaxed it:
P-1; a 2.999, b 3.715, c 9.076, α 96.7, β 98.0, γ 90.1
Ti 2i 0.199 0.215 0.876
O 2i 0.650 0.182 0.762
O 2i 0.227 0.734 0.944
O 2i 0.921 0.374 0.456
Ti has 6 O at 1.81–2.20 Å; O–O contacts of 1.21 Å; Ti–Ti contacts of 3.00 Å.

The relaxation of TiO3 on the coarser k-mesh, printed by the script:
step  energy/eV  volume/Å³  force/(eV/Å)  pressure/GPa  cycles
   1  -84.30195    104.255        0.2507          0.36      23
   2  -84.30532    102.167        0.2748         0.704      14
   3  -84.31575    101.059        0.0646         0.273      14
   4  -84.31746    100.922        0.0682         0.017      11
   5  -84.31909    100.953         0.382        -0.519      12
   6  -84.32054    100.268        0.2912        -0.288      13
   7  -84.32249     99.587        0.1628         0.016      13
   8  -84.32375     99.668        0.0419         0.114      10
   9  -84.31725      99.37          1.07         -0.62      12
  10  -84.32462     99.902        0.1444         0.059      13
  11  -84.30906    100.318        1.6182         -1.28      12
  12  -84.32515     99.839        0.1486         0.115      12
  13   -84.3271     99.668        0.7389        -0.374      12
  14  -84.32702     99.696        0.1132         0.144      11
  15  -84.25148     99.215        3.0691        -1.802      12
  16  -84.32744     99.708        0.0876         0.089      12
  17  -84.33019     99.659        0.3905         -0.13      11
  18  -84.33077     99.575        0.2684        -0.036      11
  19  -84.33196     99.338        0.2729        -0.059      11
  20  -84.33281     99.418        0.0592         0.105      11
  21  -84.33319     99.448        0.0118         0.059      11

VASP's OSZICAR for TiO3, on the final 8×6×3 k-mesh:
       N       E                     dE             d eps       ncg     rms          rms(c)
DAV:   1     0.131653918854E+04    0.13165E+04   -0.30655E+04 13720   0.175E+03
DAV:   2     0.105706942480E+03   -0.12108E+04   -0.11461E+04 19651   0.103E+03
DAV:   3    -0.113824778220E+03   -0.21953E+03   -0.20849E+03 23663   0.433E+02
DAV:   4    -0.130209502464E+03   -0.16385E+02   -0.15918E+02 24864   0.142E+02
DAV:   5    -0.130838725833E+03   -0.62922E+00   -0.61791E+00 23888   0.258E+01
DAV:   6    -0.130878296042E+03   -0.39570E-01   -0.39136E-01 24696   0.633E+00    0.251E+01
DAV:   7    -0.888072766120E+02    0.42071E+02   -0.11035E+01 22976   0.608E+01    0.147E+01
DAV:   8    -0.861421755983E+02    0.26651E+01   -0.35677E+01 24272   0.783E+01    0.148E+01
DAV:   9    -0.850580088184E+02    0.10842E+01   -0.12237E+01 23895   0.713E+01    0.596E+00
DAV:  10    -0.860519472725E+02   -0.99394E+00   -0.29136E+00 25104   0.178E+01    0.865E+00
DAV:  11    -0.842640926372E+02    0.17879E+01   -0.32017E+00 23072   0.294E+01    0.173E+00
DAV:  12    -0.843901698146E+02   -0.12608E+00   -0.83839E-01 23984   0.106E+01    0.248E+00
DAV:  13    -0.843380495280E+02    0.52120E-01   -0.11348E-01 23408   0.553E+00    0.808E-01
DAV:  14    -0.843332892080E+02    0.47603E-02   -0.42339E-02 23776   0.248E+00    0.318E-01
DAV:  15    -0.843329125406E+02    0.37667E-03   -0.63891E-03 24408   0.107E+00    0.981E-02
DAV:  16    -0.843331827380E+02   -0.27020E-03   -0.77668E-04 22792   0.497E-01    0.136E-01
DAV:  17    -0.843330059166E+02    0.17682E-03   -0.32987E-04 24216   0.271E-01    0.735E-02
DAV:  18    -0.843329802329E+02    0.25684E-04   -0.70068E-04 23072   0.390E-01    0.546E-02
DAV:  19    -0.843329225828E+02    0.57650E-04   -0.91007E-05 23304   0.171E-01    0.163E-02
DAV:  20    -0.843329213621E+02    0.12207E-05   -0.12710E-05 17808   0.378E-02
   1 F= -.84332921E+02 E0= -.84332921E+02  d E =-.448300E-13  mag=     2.0000

Ti4XeO8, as DFT relaxed it:
P-1; a 4.772, b 4.772, c 18.804, α 88.7, β 83.0, γ 78.1
Ti 2i 0.645 0.002 0.217
Ti 2i 0.202 0.001 0.099
Ti 2i 0.145 0.502 0.217
Ti 2i 0.702 0.501 0.099
Xe 2i 0.206 0.745 0.578
O 2i 0.589 0.248 0.815
O 2i 0.632 0.747 0.728
O 2i 0.436 0.251 0.132
O 2i 0.478 0.750 0.045
O 2i 0.089 0.747 0.815
O 2i 0.131 0.246 0.728
O 2i 0.936 0.751 0.132
O 2i 0.978 0.250 0.045
Ti has 6 O at 1.81–2.20 Å; Ti–Ti contacts of 3.01 Å.

The relaxation of Ti4XeO8 on the coarser k-mesh, printed by the script:
step   energy/eV  volume/Å³  force/(eV/Å)  pressure/GPa  cycles
   1  -337.63142     417.35        0.2891         0.438      12
   2   -337.6243    423.788        0.3013          0.17      14
   3  -337.65769    416.439        0.0411          0.05      13
   4  -337.65822    415.902        0.0066         0.083      13

VASP's OSZICAR for Ti4XeO8, on the final 5×5×2 k-mesh:
       N       E                     dE             d eps       ncg     rms          rms(c)
DAV:   1    -0.338176701407E+03   -0.33818E+03   -0.63984E+00 12784   0.262E+01    0.436E+00
DAV:   2    -0.337708488040E+03    0.46821E+00   -0.17609E+00 13064   0.177E+01    0.197E+00
DAV:   3    -0.337676589879E+03    0.31898E-01   -0.24567E-01 12480   0.613E+00    0.884E-01
DAV:   4    -0.337669259701E+03    0.73302E-02   -0.13731E-01 13456   0.239E+00    0.462E-01
DAV:   5    -0.337666572853E+03    0.26868E-02   -0.29592E-02 13056   0.129E+00    0.175E-01
DAV:   6    -0.337665245846E+03    0.13270E-02   -0.54815E-03 12920   0.583E-01    0.122E-01
DAV:   7    -0.337664353280E+03    0.89257E-03   -0.27457E-03 13000   0.345E-01    0.504E-02
DAV:   8    -0.337664152323E+03    0.20096E-03   -0.87222E-04 12224   0.181E-01    0.284E-02
DAV:   9    -0.337664031519E+03    0.12080E-03   -0.23613E-04 10304   0.104E-01    0.159E-02
DAV:  10    -0.337663992242E+03    0.39277E-04   -0.26497E-04 10000   0.755E-02    0.115E-02
DAV:  11    -0.337664000716E+03   -0.84737E-05   -0.77589E-05  7384   0.515E-02    0.368E-03
DAV:  12    -0.337664003192E+03   -0.24765E-05   -0.11324E-05  6344   0.341E-02
   1 F= -.33766400E+03 E0= -.33766400E+03  d E =-.110294E-17

O, as DFT relaxed it:
C2/m; a 5.628, b 3.272, c 4.215, α 90.0, β 121.6, γ 90.0
O 4i 0.521 0.500 0.156
O–O contacts of 1.21 Å.

The relaxation of O on the coarser k-mesh, printed by the script:
step  energy/eV  volume/Å³  force/(eV/Å)  pressure/GPa  cycles
   1    -11.602     37.096        1.6861          -3.3      19
   2   -11.6032     36.359        1.6812        -3.323      12
   3   -11.6108     32.084        1.4125         -2.62      13
   4  -11.61164     31.813        1.3278         3.004      12
   5  -11.62405     36.474        0.3525        -0.935      14
   6  -11.62739     34.811        0.1658        -0.515      12
   7  -11.62689     31.366        0.0635          0.44      13
   8  -11.63092     33.064        0.2554        -0.515      13
   9  -11.63252     32.194          0.31        -0.506      11
  10  -11.63317      32.34        0.2846         0.635      12
  11  -11.63546     32.888        0.1296        -0.302      12
  12  -11.63578     32.996        0.1049        -0.259      11
  13  -11.63597     33.188        0.0408        -0.013      12
  14  -11.63599     33.132        0.0681        -0.212      12
  15  -11.63602     33.067        0.0033        -0.077      12

VASP's OSZICAR for O, on the final 13×12×9 k-mesh:
       N       E                     dE             d eps       ncg     rms          rms(c)
DAV:   1     0.924235647541E+02    0.92424E+02   -0.62849E+03 53452   0.767E+02
DAV:   2    -0.907791210461E+01   -0.10150E+03   -0.86574E+02 66642   0.289E+02
DAV:   3    -0.157691580468E+02   -0.66912E+01   -0.65895E+01 77135   0.691E+01
DAV:   4    -0.158821617961E+02   -0.11300E+00   -0.11291E+00 70098   0.115E+01
DAV:   5    -0.158847938028E+02   -0.26320E-02   -0.26316E-02 74327   0.192E+00
DAV:   6    -0.158848736422E+02   -0.79839E-04   -0.79832E-04 71868   0.349E-01    0.607E+00
DAV:   7    -0.115517172039E+02    0.43332E+01   -0.76151E-01 62070   0.124E+01    0.411E+00
DAV:   8    -0.116418191505E+02   -0.90102E-01   -0.29687E-01 72993   0.553E+00    0.193E+00
DAV:   9    -0.116138669976E+02    0.27952E-01   -0.87754E-02 82262   0.281E+00    0.983E-01
DAV:  10    -0.116348088133E+02   -0.20942E-01   -0.29323E-02 63256   0.196E+00    0.320E-01
DAV:  11    -0.116356508502E+02   -0.84204E-03   -0.21245E-03 70067   0.524E-01    0.127E-01
DAV:  12    -0.116357506464E+02   -0.99796E-04   -0.32597E-04 62289   0.226E-01    0.687E-02
DAV:  13    -0.116358714307E+02   -0.12078E-03   -0.10593E-04 60684   0.107E-01    0.123E-02
DAV:  14    -0.116358758761E+02   -0.44454E-05   -0.63748E-06 76452   0.201E-02    0.783E-03
DAV:  15    -0.116358775568E+02   -0.16807E-05   -0.58867E-06 61994   0.245E-02    0.395E-03
DAV:  16    -0.116358774817E+02    0.75140E-07   -0.82432E-07 63200   0.829E-03
   1 F= -.11635877E+02 E0= -.11635877E+02  d E =-.855433E-19  mag=     2.0000

Ti2O5, as DFT relaxed it:
P-1; a 3.672, b 10.127, c 10.848, α 88.4, β 90.0, γ 90.0
Ti 2i 0.001 0.330 0.833
Ti 2i 0.502 0.185 0.348
Ti 2i 0.499 0.830 0.334
Ti 2i 0.002 0.314 0.152
O 2i 0.047 0.492 0.553
O 2i 0.499 0.678 0.220
O 2i 0.998 0.764 0.677
O 2i 0.001 0.178 0.720
O 2i 0.498 0.736 0.823
O 2i 0.502 0.231 0.513
O 2i 0.001 0.487 0.158
O 2i 0.998 0.731 0.013
O 2i 0.501 0.013 0.342
O 2i 0.448 0.991 0.052
Ti has 5 O at 1.75–2.00 Å, not counting any longer bonds; O–O contacts of 1.21 Å.

The relaxation of Ti2O5 on the coarser k-mesh, printed by the script:
step   energy/eV  volume/Å³  force/(eV/Å)  pressure/GPa  cycles
   1  -313.83847    404.457        0.3127         0.139      26
   2  -313.81895    396.399        0.3123          0.79      15
   3  -313.86604    402.989        0.1024         0.033      15
   4   -313.8684    402.669         0.062         0.208      13
   5  -313.86941    403.236        0.0129         0.066      13

VASP's OSZICAR for Ti2O5, on the final 6×3×2 k-mesh:
       N       E                     dE             d eps       ncg     rms          rms(c)
DAV:   1     0.545013428165E+04    0.54501E+04   -0.10296E+05 12512   0.188E+03
DAV:   2     0.896234332261E+03   -0.45539E+04   -0.43217E+04 17941   0.127E+03
DAV:   3    -0.275697765639E+03   -0.11719E+04   -0.11003E+04 22296   0.704E+02
DAV:   4    -0.466688427153E+03   -0.19099E+03   -0.18503E+03 21440   0.283E+02
DAV:   5    -0.489888048864E+03   -0.23200E+02   -0.22916E+02 21672   0.943E+01
DAV:   6    -0.493310288714E+03   -0.34222E+01   -0.33854E+01 21808   0.337E+01    0.499E+01
DAV:   7    -0.331698280877E+03    0.16161E+03   -0.54410E+01 20064   0.719E+01    0.305E+01
DAV:   8    -0.322712957009E+03    0.89853E+01   -0.30702E+02 20704   0.106E+02    0.347E+01
DAV:   9    -0.320987309258E+03    0.17256E+01   -0.16175E+02 21262   0.145E+02    0.155E+01
DAV:  10    -0.328331932805E+03   -0.73446E+01   -0.38298E+01 21856   0.370E+01    0.230E+01
DAV:  11    -0.314851485528E+03    0.13480E+02   -0.18331E+01 20344   0.368E+01    0.873E+00
DAV:  12    -0.313690879804E+03    0.11606E+01   -0.10477E+01 21592   0.195E+01    0.145E+00
DAV:  13    -0.313928834328E+03   -0.23795E+00   -0.15954E+00 22256   0.758E+00    0.214E+00
DAV:  14    -0.313913560558E+03    0.15274E-01   -0.19020E-01 20992   0.357E+00    0.171E+00
DAV:  15    -0.313870350868E+03    0.43210E-01   -0.14394E-01 20360   0.347E+00    0.436E-01
DAV:  16    -0.313873537777E+03   -0.31869E-02   -0.23017E-02 21216   0.142E+00    0.353E-01
DAV:  17    -0.313872276248E+03    0.12615E-02   -0.55506E-03 20912   0.633E-01    0.166E-01
DAV:  18    -0.313872506124E+03   -0.22988E-03   -0.53170E-03 21128   0.466E-01    0.127E-01
DAV:  19    -0.313872278133E+03    0.22799E-03   -0.60401E-04 20904   0.287E-01    0.622E-02
DAV:  20    -0.313872282196E+03   -0.40634E-05   -0.13253E-04 17808   0.779E-02    0.560E-02
DAV:  21    -0.313872240558E+03    0.41638E-04   -0.21215E-04 17064   0.129E-01    0.130E-02
DAV:  22    -0.313872246533E+03   -0.59752E-05   -0.58606E-05 13800   0.584E-02
   1 F= -.31387225E+03 E0= -.31387225E+03  d E =-.570339E-12  mag=     4.0000

Ti9O17, as DFT relaxed it:
P-1; a 5.506, b 7.106, c 14.726, α 96.7, β 90.6, γ 108.4
Ti 1c 0.000 0.500 0.000
Ti 1a 0.000 0.000 0.000
Ti 2i 0.295 0.809 0.540
Ti 2i 0.306 0.312 0.545
Ti 2i 0.740 0.593 0.658
Ti 2i 0.747 0.091 0.660
Ti 2i 0.167 0.405 0.775
Ti 2i 0.161 0.899 0.773
Ti 2i 0.579 0.202 0.886
Ti 2i 0.589 0.706 0.887
O 2i 0.707 0.962 0.521
O 2i 0.954 0.676 0.543
O 2i 0.456 0.607 0.570
O 2i 0.649 0.309 0.594
O 2i 0.103 0.259 0.642
O 2i 0.383 0.949 0.658
O 2i 0.859 0.886 0.692
O 2i 0.519 0.556 0.756
O 2i 0.048 0.613 0.727
O 2i 0.639 0.834 0.010
O 2i 0.124 0.787 0.038
O 2i 0.293 0.512 0.079
O 2i 0.776 0.465 0.106
O 2i 0.059 0.137 0.127
O 2i 0.540 0.088 0.156
O 2i 0.717 0.814 0.194
O 2i 0.197 0.761 0.224
Ti has 6 O at 1.82–2.22 Å; Ti–Ti contacts of 2.86–2.99 Å.

The relaxation of Ti9O17 on the coarser k-mesh, printed by the script:
step   energy/eV  volume/Å³  force/(eV/Å)  pressure/GPa  cycles
   1  -639.30335    540.816        0.1896         0.252      25
   2  -639.33797    541.859        0.1017         0.101      13
   3  -639.35109    542.228        0.0937         0.006      13
   4  -639.35877    542.371        0.0876        -0.035      12
   5  -639.35914    542.279        0.0201        -0.046      12

VASP's OSZICAR for Ti9O17, on the final 7×5×3 k-mesh:
       N       E                     dE             d eps       ncg     rms          rms(c)
DAV:   1     0.117438099463E+05    0.11744E+05   -0.20006E+05 64470   0.211E+03
DAV:   2     0.180340858226E+04   -0.99404E+04   -0.95588E+04 83010   0.139E+03
DAV:   3    -0.527960725574E+03   -0.23314E+04   -0.21450E+04112260   0.780E+02
DAV:   4    -0.944778847021E+03   -0.41682E+03   -0.40434E+03104940   0.358E+02
DAV:   5    -0.998037073135E+03   -0.53258E+02   -0.52561E+02111615   0.113E+02
DAV:   6    -0.100486522548E+04   -0.68282E+01   -0.67226E+01106545   0.354E+01    0.735E+01
DAV:   7    -0.682464161844E+03    0.32240E+03   -0.11692E+02100365   0.732E+01    0.445E+01
DAV:   8    -0.649641525093E+03    0.32823E+02   -0.60224E+02104835   0.106E+02    0.432E+01
DAV:   9    -0.639566299577E+03    0.10075E+02   -0.13755E+02106485   0.982E+01    0.148E+01
DAV:  10    -0.640709854473E+03   -0.11436E+01   -0.24413E+01108450   0.226E+01    0.114E+01
DAV:  11    -0.639608900669E+03    0.11010E+01   -0.58000E+00104490   0.156E+01    0.541E+00
DAV:  12    -0.639442347807E+03    0.16655E+00   -0.17166E+00105255   0.528E+00    0.297E+00
DAV:  13    -0.639372402916E+03    0.69945E-01   -0.68352E-01109995   0.359E+00    0.109E+00
DAV:  14    -0.639382624015E+03   -0.10221E-01   -0.19281E-01106740   0.189E+00    0.431E-01
DAV:  15    -0.639394240517E+03   -0.11617E-01   -0.73266E-02109365   0.106E+00    0.516E-01
DAV:  16    -0.639393809085E+03    0.43143E-03   -0.15902E-02101775   0.664E-01    0.376E-01
DAV:  17    -0.639393518664E+03    0.29042E-03   -0.57493E-03108420   0.242E-01    0.236E-01
DAV:  18    -0.639393046027E+03    0.47264E-03   -0.30251E-03100545   0.196E-01    0.107E-01
DAV:  19    -0.639393020640E+03    0.25387E-04   -0.12187E-03 90630   0.116E-01    0.516E-02
DAV:  20    -0.639393037117E+03   -0.16477E-04   -0.52743E-04 78060   0.746E-02    0.204E-02
DAV:  21    -0.639393048420E+03   -0.11303E-04   -0.22058E-04 57105   0.567E-02    0.832E-03
DAV:  22    -0.639393058643E+03   -0.10224E-04   -0.10601E-04 52470   0.501E-02
   1 F= -.63939306E+03 E0= -.63935878E+03  d E =-.685537E-01  mag=     3.9547

The lowest states of the two searches for TiO2, in the potential:
group    atoms  Å³/atom  meV/atom
Pbcn        12    10.09       0.0
Pbcn        12    10.09       0.0
Pbca        24    10.60       1.0
Pbca        24    10.60       1.0
I41/amd      6    11.26       2.4
I41/amd      6    11.26       2.4
P21/c       18    10.15       5.2
P21/c       24    10.19       6.0
P42/mnm      6    10.29       6.3
P42/mnm      6    10.29       6.3
C2/m        12    11.78       7.6
C2/m        12    11.78       7.6

The lowest of them:
Pbcn; a 4.521, b 5.489, c 4.880, α 90.0, β 90.0, γ 90.0
Ti 4c 0.500 0.675 0.750
O 8d 0.229 0.883 0.581
Ti has 6 O at 1.86–2.08 Å.

The lowest states of the two searches for TiO3, in the potential:
group    atoms  Å³/atom  meV/atom
C2/m         8    13.03       0.0
C2/m         8    13.02       0.0
P-1         24    13.72       1.0
P-1         24    13.74       1.0
P1          16    14.25       1.6
P212121     32    12.85      15.5
P1          32    12.98      18.8
P21/c       16    12.52      19.3
P21/c       16    12.52      19.5
C2          16    13.92      19.7
P-1         16    13.89      19.8
P21/m       16    12.62      20.1

The lowest of them:
P-1; a 2.983, b 3.731, c 9.565, α 97.4, β 98.9, γ 90.0
Ti 2i 0.192 0.212 0.884
O 2i 0.637 0.175 0.774
O 2i 0.224 0.733 0.947
O 2i 0.972 0.390 0.447
Ti has 6 O at 1.81–2.17 Å; O–O contacts of 1.21 Å; Ti–Ti contacts of 2.98 Å.

The lowest states of the two searches for Ti2O5, in the potential:
group  atoms  Å³/atom  meV/atom
P21/c     28    14.45       0.0
P-1       14    14.25       4.1
C2/m      14    10.42       5.7
P1        14    14.71       6.4
P2/m      28    13.23       9.6
P21/c     28    14.10      11.7
P21/m     56    11.51      47.8
Pc        28    11.65      48.1
P1        14    15.11      51.5
P1        14    14.07      54.7
C2/c      28    10.81      55.3
P21       28    12.21      55.4

The lowest of them:
P-1; a 3.664, b 10.185, c 10.843, α 88.4, β 90.0, γ 90.0
Ti 2i 0.001 0.331 0.832
Ti 2i 0.502 0.185 0.347
Ti 2i 0.499 0.830 0.332
Ti 2i 0.002 0.315 0.153
O 2i 0.046 0.491 0.553
O 2i 0.499 0.676 0.223
O 2i 0.998 0.762 0.677
O 2i 0.001 0.177 0.723
O 2i 0.498 0.738 0.824
O 2i 0.502 0.226 0.515
O 2i 0.001 0.485 0.161
O 2i 0.998 0.726 0.015
O 2i 0.501 0.015 0.339
O 2i 0.448 0.990 0.052
Ti has 5 O at 1.74–1.99 Å, not counting any longer bonds; O–O contacts of 1.21 Å.

The lowest states of the two searches for TiXeO2, in the potential:
group  atoms  Å³/atom  meV/atom
P1        48    23.26       0.0
P1        48    23.27       0.0
P1        48    23.27       0.1
P1        48    23.27       0.1
P-1       48    23.25       0.3
P-1       48    23.27       0.3
P1        48    23.29       0.6
P-1       64    23.21       0.7
P1        64    23.23       0.7
P1        64    23.25       0.8
P1        64    23.23       1.0
P1        32    23.21       1.1

The lowest of them:
P1; a 7.886, b 11.832, c 12.577, α 75.8, β 89.7, γ 79.2
Ti 0.162 0.774 0.020
Ti 0.490 0.860 0.993
Ti 0.495 0.607 0.018
Ti 0.157 0.027 0.993
Ti 0.828 0.441 0.018
Ti 0.157 0.527 0.992
Ti 0.161 0.274 0.018
Ti 0.824 0.694 0.991
Ti 0.495 0.107 0.018
Ti 0.824 0.194 0.993
Ti 0.828 0.940 0.019
Ti 0.490 0.360 0.993
Xe 0.122 0.710 0.362
Xe 0.019 0.097 0.652
Xe 0.442 0.379 0.355
Xe 0.521 0.097 0.654
Xe 0.944 0.376 0.360
Xe 0.841 0.765 0.650
Xe 0.786 0.048 0.355
Xe 0.344 0.755 0.656
Xe 0.287 0.042 0.371
Xe 0.677 0.434 0.640
Xe 0.619 0.719 0.355
Xe 0.179 0.425 0.655
O 0.376 0.268 0.928
O 0.710 0.102 0.928
O 0.376 0.019 0.926
O 0.709 0.853 0.925
O 0.276 0.614 0.086
O 0.941 0.781 0.085
O 0.276 0.366 0.083
O 0.942 0.534 0.082
O 0.043 0.934 0.929
O 0.375 0.769 0.929
O 0.044 0.686 0.926
O 0.376 0.519 0.925
O 0.943 0.282 0.085
O 0.609 0.449 0.085
O 0.942 0.033 0.083
O 0.609 0.200 0.083
O 0.709 0.602 0.927
O 0.043 0.435 0.928
O 0.710 0.353 0.926
O 0.042 0.186 0.926
O 0.609 0.948 0.086
O 0.276 0.115 0.085
O 0.610 0.699 0.082
O 0.276 0.866 0.084
Ti has 6 O at 1.86–2.07 Å; Ti–Ti contacts of 2.93–3.04 Å.

The lowest states of the two searches for Ti2XeO4, in the potential:
group  atoms  Å³/atom  meV/atom
P-1       14    20.39       0.0
P1        14    20.38       0.0
P-1       14    20.35       0.0
P-1       14    20.40       0.0
P-1       42    20.53       0.9
P1        28    20.68       1.4
P1        42    21.31       2.8
P-1       14    21.38       2.9
P1        42    21.38       5.1
P-1       28    21.40       5.1
P1        56    20.36       6.3
P21/m     14    19.36       7.2

The lowest of them:
P1; a 4.770, b 4.770, c 13.071, α 87.9, β 79.7, γ 77.3
Ti 0.042 0.749 0.415
Ti 0.958 0.251 0.585
Ti 0.458 0.751 0.585
Ti 0.542 0.250 0.415
Xe 0.057 0.502 0.887
Xe 0.440 0.997 0.114
O 0.769 0.500 0.462
O 0.269 0.000 0.462
O 0.669 0.501 0.665
O 0.169 0.001 0.665
O 0.731 0.000 0.538
O 0.231 0.500 0.538
O 0.831 0.999 0.335
O 0.331 0.499 0.335
Ti has 6 O at 1.81–2.17 Å; Ti–Ti contacts of 2.98 Å.

The lowest states of the two searches for Ti4XeO8, in the potential:
group  atoms  Å³/atom  meV/atom
P1        26    16.05       0.0
P1        26    16.05       0.0
C2/m      52    16.95      11.6
C2/m      13    16.97      11.6
P-1       52    17.35      13.1
P-1       52    17.34      13.1
P1        52    17.33      13.1
P-1       26    17.30      13.2
Cm        13    17.72      14.9
C2/m      13    15.95      15.8
C2/m      26    16.92      16.8
Pc        52    16.99      28.1

The lowest of them:
P1; a 4.777, b 4.777, c 18.877, α 88.7, β 83.1, γ 77.5
Ti 0.128 0.197 0.714
Ti 0.684 0.195 0.598
Ti 0.280 0.192 0.397
Ti 0.836 0.190 0.280
Ti 0.628 0.697 0.714
Ti 0.184 0.695 0.598
Ti 0.780 0.692 0.397
Ti 0.336 0.690 0.280
Xe 0.686 0.939 0.075
Xe 0.279 0.454 0.920
O 0.071 0.441 0.312
O 0.113 0.940 0.225
O 0.851 0.448 0.769
O 0.893 0.947 0.682
O 0.918 0.446 0.630
O 0.960 0.944 0.543
O 0.046 0.941 0.365
O 0.004 0.443 0.452
O 0.571 0.941 0.312
O 0.613 0.440 0.225
O 0.351 0.948 0.769
O 0.393 0.447 0.682
O 0.418 0.946 0.630
O 0.460 0.444 0.543
O 0.546 0.442 0.365
O 0.504 0.943 0.452
Ti has 6 O at 1.81–2.18 Å; Ti–Ti contacts of 2.99 Å.

The lowest states of the two searches for Ti8XeO16, in the potential:
group  atoms  Å³/atom  meV/atom
P-1       25    12.45       0.0
P-1       25    12.45       0.0
P-1       50    12.47       3.6
P1        25    13.72      30.8
P1        25    13.72      30.8
P1        25    13.36      31.5
P1        50    12.54      33.0
P1        25    13.71      33.1
P1        25    13.71      33.1
P1        25    13.35      34.7
C2/m      25    12.45      35.5
P1        50    12.56      37.4

The lowest of them:
P-1; a 5.908, b 7.405, c 7.405, α 87.7, β 78.5, γ 78.5
Ti 2i 0.832 0.185 0.487
Ti 2i 0.336 0.181 0.480
Ti 2i 0.074 0.514 0.186
Ti 2i 0.575 0.519 0.181
Xe 1a 0.000 0.000 0.000
O 2i 0.144 0.055 0.374
O 2i 0.641 0.057 0.372
O 2i 0.833 0.373 0.299
O 2i 0.332 0.373 0.297
O 2i 0.828 0.626 0.055
O 2i 0.330 0.628 0.057
O 2i 0.018 0.298 0.627
O 2i 0.520 0.297 0.627
Ti has 6 O at 1.89–2.03 Å; Ti–Ti contacts of 2.95–3.03 Å.

The lowest states of the two searches for TiXeO4, in the potential:
group  atoms  Å³/atom  meV/atom
P1        48    23.23       0.0
P1        48    23.53       0.2
P1        48    23.56       0.3
P1        48    23.43       0.5
P1        48    23.98       0.7
P1        48    24.00       0.7
P1        48    23.38      12.3
P1        48    23.50      12.4
P1        24    23.42      12.5
P1        24    23.49      12.5
P1        48    23.04      12.6
P1        48    23.44      12.6

The lowest of them:
P1; a 5.923, b 10.279, c 18.423, α 96.1, β 90.1, γ 90.0
Ti 0.040 0.526 0.006
Ti 0.548 0.536 0.021
Ti 0.798 0.284 0.023
Ti 0.789 0.778 0.005
Ti 0.540 0.036 0.022
Ti 0.048 0.026 0.006
Ti 0.289 0.784 0.023
Ti 0.298 0.278 0.004
Xe 0.118 0.844 0.254
Xe 0.186 0.784 0.783
Xe 0.610 0.549 0.249
Xe 0.179 0.227 0.661
Xe 0.109 0.556 0.418
Xe 0.685 0.067 0.783
Xe 0.100 0.251 0.243
Xe 0.680 0.486 0.775
O 0.698 0.729 0.569
O 0.536 0.823 0.415
O 0.792 0.938 0.960
O 0.795 0.625 0.065
O 0.295 0.938 0.962
O 0.045 0.375 0.065
O 0.736 0.844 0.415
O 0.671 0.043 0.568
O 0.587 0.089 0.517
O 0.592 0.196 0.366
O 0.542 0.687 0.962
O 0.043 0.875 0.065
O 0.544 0.187 0.962
O 0.292 0.624 0.067
O 0.596 0.087 0.334
O 0.696 0.764 0.634
O 0.297 0.564 0.615
O 0.079 0.200 0.460
O 0.295 0.438 0.960
O 0.293 0.125 0.065
O 0.792 0.438 0.962
O 0.545 0.874 0.067
O 0.092 0.098 0.421
O 0.704 0.387 0.559
O 0.600 0.395 0.503
O 0.146 0.900 0.530
O 0.042 0.188 0.960
O 0.543 0.374 0.067
O 0.044 0.688 0.960
O 0.796 0.124 0.067
O 0.205 0.861 0.586
O 0.094 0.561 0.618
Ti has 6 O at 1.86–2.07 Å; O–O contacts of 1.21 Å; Ti–Ti contacts of 2.92–3.02 Å.

The lowest states of the two searches for TiXeO5, in the potential:
group  atoms  Å³/atom  meV/atom
P1        56    22.11       0.0
P1        56    22.15       0.2
P1        56    22.04       0.2
P1        56    22.16       0.3
P1        56    22.27       0.3
P1        56    22.15       0.4
P1        56    22.55       3.3
P1        56    22.72       3.4
P1        56    22.93       3.7
P1        56    22.80       3.8
P1        56    22.90       3.8
P1        56    23.35       3.9

The lowest of them:
P1; a 5.937, b 10.250, c 20.399, α 93.9, β 90.4, γ 90.0
Ti 0.966 0.028 0.012
Ti 0.466 0.028 0.012
Ti 0.216 0.772 0.997
Ti 0.716 0.771 0.997
Ti 0.466 0.528 0.012
Ti 0.966 0.528 0.012
Ti 0.715 0.272 0.997
Ti 0.216 0.271 0.997
Xe 0.733 0.379 0.384
Xe 0.202 0.451 0.793
Xe 0.703 0.164 0.790
Xe 0.728 0.135 0.211
Xe 0.734 0.905 0.373
Xe 0.697 0.441 0.640
Xe 0.702 0.740 0.795
Xe 0.731 0.613 0.215
O 0.774 0.140 0.521
O 0.170 0.350 0.532
O 0.163 0.938 0.529
O 0.571 0.148 0.518
O 0.791 0.866 0.633
O 0.229 0.370 0.196
O 0.230 0.134 0.349
O 0.281 0.160 0.652
O 0.715 0.101 0.958
O 0.717 0.948 0.053
O 0.467 0.199 0.051
O 0.965 0.852 0.957
O 0.215 0.101 0.958
O 0.464 0.852 0.957
O 0.967 0.199 0.051
O 0.217 0.948 0.053
O 0.215 0.145 0.408
O 0.083 0.141 0.643
O 0.635 0.938 0.623
O 0.231 0.379 0.255
O 0.638 0.676 0.508
O 0.255 0.867 0.488
O 0.251 0.430 0.499
O 0.840 0.667 0.502
O 0.203 0.953 0.820
O 0.233 0.835 0.191
O 0.234 0.679 0.341
O 0.212 0.662 0.606
O 0.215 0.602 0.958
O 0.217 0.448 0.052
O 0.967 0.698 0.051
O 0.465 0.352 0.956
O 0.715 0.601 0.958
O 0.965 0.352 0.956
O 0.467 0.698 0.051
O 0.717 0.447 0.052
O 0.235 0.611 0.387
O 0.254 0.730 0.655
O 0.202 0.947 0.761
O 0.230 0.902 0.243
Ti has 6 O at 1.86–2.07 Å; O–O contacts of 1.21 Å; Ti–Ti contacts of 2.93–3.02 Å.

The lowest states of the two searches for XeO, in the potential:
group  atoms  Å³/atom  meV/atom
P1        24    38.87       0.0
Cm         8    38.72       0.6
C2/m       8    38.74       0.6
C2/m       8    38.73       0.6
P21/m      8    38.80       0.7
P-1       16    38.88       0.8
P1         8    38.92       0.9
P1        24    39.18       0.9
P-1        8    38.94       1.0
P-1        8    38.91       1.0
P1        32    38.92       1.0
P1         8    39.00       1.4

The lowest of them:
P1; a 4.314, b 10.661, c 20.453, α 97.2, β 90.2, γ 91.3
Xe 0.956 0.271 0.015
Xe 0.473 0.582 0.129
Xe 0.450 0.201 0.192
Xe 0.972 0.519 0.303
Xe 0.958 0.156 0.372
Xe 0.480 0.826 0.412
Xe 0.473 0.463 0.484
Xe 0.991 0.777 0.594
Xe 0.972 0.397 0.660
Xe 0.500 0.716 0.772
Xe 0.468 0.343 0.838
Xe 0.997 0.648 0.951
O 0.737 0.902 0.099
O 0.183 0.873 0.239
O 0.010 0.923 0.092
O 0.909 0.852 0.245
O 0.170 0.105 0.546
O 0.623 0.072 0.674
O 0.435 0.129 0.533
O 0.366 0.070 0.696
O 0.893 0.039 0.809
O 0.630 0.957 0.942
O 0.120 0.017 0.840
O 0.396 0.973 0.974
O–O contacts of 1.21 Å.

The lowest states of the two searches for XeO3, in the potential:
group  atoms  Å³/atom  meV/atom
P-1       16    27.92       0.0
C2        16    27.98       0.2
P1        32    27.91       0.2
P1        16    27.98       0.3
P1        16    28.16       0.3
P1        32    28.12       0.5
P-1       16    28.13       0.9
P-1       16    28.13       1.0
P1        32    28.12       1.2
P1        16    28.18       1.5
P-1       16    28.27       3.4
P-1       16    28.17       3.4

The lowest of them:
P1; a 4.257, b 8.654, c 12.776, α 78.1, β 87.7, γ 76.0
Xe 0.513 0.616 0.578
Xe 0.908 0.760 0.842
Xe 0.782 0.090 0.535
Xe 0.176 0.234 0.798
O 0.590 0.405 0.999
O 0.897 0.226 0.229
O 0.103 0.445 0.379
O 0.343 0.397 0.047
O 0.961 0.990 0.065
O 0.016 0.824 0.318
O 0.669 0.027 0.059
O 0.178 0.160 0.249
O 0.349 0.454 0.330
O 0.514 0.691 0.128
O 0.794 0.624 0.149
O 0.724 0.858 0.313
O–O contacts of 1.21 Å.
